# Inelastic neutron scattering: Fe3Si4Se12F, polymorph S4

The nominal charges in Fe3Si4Se12F are Fe +3, Si +4, Se -2 and F -1.

Inelastic neutron scattering of polymorph S4: peaks of a powder's coherent one-phonon spectrum at 20 K, from the learned potential's phonons, averaged over Q from 2 to 10 1/Å
A peak is a bin, 1.32 meV wide, that stands over three combined standard errors above the dip between it and any higher one. The search starts after the first bin that lies wholly above 0.1 THz, and at most the ten highest are listed.
| Energy (meV) | THz | S (fm² per meV and atom) | Standard error of S over ten batches of directions |
| --- | --- | --- | --- |
| 3.3 | 0.80 | 0.3747 | ±0.0140 |
| 8.6 | 2.07 | 0.3185 | ±0.0049 |
| 17.8 | 4.30 | 0.1192 | ±0.0017 |
| 27.0 | 6.52 | 0.1558 | ±0.0014 |
| 36.2 | 8.75 | 0.0206 | ±0.0006 |
| 45.4 | 10.98 | 0.0148 | ±0.0005 |
| 53.3 | 12.89 | 0.0148 | ±0.0002 |
| 58.6 | 14.16 | 0.0111 | ±0.0005 |
| 109.9 | 26.57 | 0.0035 | ±0.0001 |

Limits and warnings
The bars cover the sampling alone. Incoherent scattering, absorption, scattering by several phonons and the modes' widths are left out, as is which Q and E an instrument can reach.
For F in S4 46% of the rms force isn't harmonic at 300 K, so that element's motion is rough from there.
No separate long-range electric term is added to the phonons, so the splitting of longitudinal from transverse optical modes is missing at Γ and rough near it.
The potential has no spins, and magnetic scattering is left out.

Wall time and hardware
The phonons, the pair distributions and the neutron spectra together, in the learned potential, for S4 (20 atoms in the cell): 22 s on one H100 and 20 CPU cores, both shared with up to five other calculations.
